# A search for the whole electrode reaction for F1-1: LiCrGaCuCl6

Its self-consistent runs, the preliminary ones and those for corrections included. Energies and band edges depend on the cutoff and k-points, and different programs and functionals share no zero
| Program | Functional | Cutoff (eV) | Cell | Å³/atom | k-points | Energy (eV) | Pressure (GPa) | Largest force (eV/Å) |
| --- | --- | --- | --- | --- | --- | --- | --- | --- |
| VASP | r2scan+rvv10 (spin) | 500 | Cr2Cl6 | 23.656 | 5 | −79.96390 |  | 0.0427 |
| VASP | r2scan+rvv10 (spin) | 600 | Cr2Cl6 | 22.091 | 5 | −80.05509 | −0.006 | 0.0027 |
| VASP | r2scan+rvv10 | 500 | Cr2Cl6 | 22.091 | 5 | −74.74165 |  | 0.5125 |
| VASP | r2scan+rvv10 (spin) | 500 | Cr2Cl6 | 22.091 | 5 | −80.00687 |  | 0.0046 |
| VASP | r2scan+rvv10 (spin) | 500 | Cr2Cl6 | 22.091 | 5 | −79.98528 |  | 0.0214 |
| VASP | r2scan+rvv10 (spin) | 500 | Cr4Cl12 | 22.091 | 4 | −160.01403 |  | 0.0087 |
| VASP | r2scan+rvv10 (spin) | 500 | Cr2Cl6 | 22.091 | 8 | −80.00793 |  | 0.0039 |
| VASP | r2scan+rvv10 (spin) | 500 | Cr4Cl12 | 22.091 | 4 | −159.97107 |  | 0.0212 |
| VASP | r2scan+rvv10 (spin) | 600 | Cr2Cl6 | 22.091 | 23 | −80.05473 | 0.097 | 0.0022 |
| VASP | r2scan+rvv10 (spin) | 500 | Ga2Cu6 | 12.082 | 12 | −86.15784 |  | 0.0960 |
| VASP | r2scan+rvv10 | 600 | Ga2Cu6 | 11.955 | 15 | −86.08307 | 0.116 | 0.0033 |
| VASP | r2scan+rvv10 (spin) | 500 | Ga2Cu6 | 11.955 | 35 | −86.12575 |  | 0.0041 |
| VASP | r2scan+rvv10 | 500 | Ga2Cu6 | 11.955 | 35 | −86.12575 |  | 0.0030 |
| VASP | r2scan+rvv10 | 600 | Ga2Cu6 | 11.955 | 60 | −86.16151 | 0.212 | 0.0061 |
| VASP | r2scan+rvv10 (spin) | 500 | Li5Cr1Cl8 | 18.702 | 8 | −110.18000 |  | 0.0606 |
| VASP | r2scan+rvv10 (spin) | 600 | Li5Cr1Cl8 | 18.494 | 7 | −110.24161 | 0.006 | 0.0023 |
| VASP | r2scan+rvv10 | 500 | Li5Cr1Cl8 | 18.494 | 7 | −107.11389 |  | 0.2656 |
| VASP | r2scan+rvv10 (spin) | 500 | Li5Cr1Cl8 | 18.494 | 7 | −110.18581 |  | 0.0249 |
| VASP | r2scan+rvv10 (spin) | 500 | Li10Cr2Cl16 | 18.494 | 6 | −220.37652 |  | 0.0048 |
| VASP | r2scan+rvv10 (spin) | 500 | Li5Cr1Cl8 | 18.494 | 10 | −110.18655 |  | 0.0251 |
| VASP | r2scan+rvv10 (spin) | 600 | Li5Cr1Cl8 | 18.494 | 18 | −110.24190 | 0.049 | 0.0028 |
| VASP | r2scan+rvv10 (spin) | 500 | Li4Ga4Cl16 | 25.151 | 5 | −191.29843 |  | 0.0605 |
| VASP | r2scan+rvv10 | 600 | Li4Ga4Cl16 | 23.249 | 5 | −191.50740 | 0.001 | 0.0179 |
| VASP | r2scan+rvv10 | 600 | Li4Ga4Cl16 | 23.249 | 15 | −191.50814 | 0.062 | 0.0130 |
| VASP | r2scan+rvv10 (spin) | 500 | Li1Cl1 | 16.998 | 10 | −14.03082 |  | 0.0000 |
| VASP | r2scan+rvv10 | 600 | Li1Cl1 | 16.451 | 10 | −14.03993 | −0.006 | 0.0000 |
| VASP | r2scan+rvv10 | 600 | Li1Cl1 | 16.451 | 35 | −14.04104 | 0.012 | 0.0000 |
| VASP | r2scan+rvv10 (spin) | 500 | Li2Ga1Cu1 | 13.204 | 10 | −30.56224 |  | 0.0000 |
| VASP | r2scan+rvv10 | 600 | Li2Ga1Cu1 | 13.137 | 10 | −30.56453 | −0.006 | 0.0000 |
| VASP | r2scan+rvv10 | 600 | Li2Ga1Cu1 | 13.137 | 84 | −30.62084 | −0.260 | 0.0000 |
| VASP | r2scan+rvv10 (spin) | 500 | Cr1 | 11.287 | 29 | −16.23287 |  | 0.0000 |
| VASP | r2scan+rvv10 | 600 | Cr1 | 11.220 | 72 | −16.24287 | 0.276 | 0.0000 |
| VASP | r2scan+rvv10 (spin) | 500 | Cr1 | 11.220 | 145 | −16.23007 |  | 0.0000 |
| VASP | r2scan+rvv10 | 500 | Cr1 | 11.220 | 145 | −16.23007 |  | 0.0000 |
| VASP | r2scan+rvv10 (spin) | 500 | Cr2 | 11.220 | 85 | −32.76103 |  | 0.0000 |
| VASP | r2scan+rvv10 (spin) | 500 | Cr2 | 11.220 | 333 | −32.45918 |  | 0.0000 |
| VASP | r2scan+rvv10 (spin) | 500 | Cr4 | 11.220 | 45 | −64.91827 |  | 0.0000 |
| VASP | r2scan+rvv10 (spin) | 500 | Cr4 | 11.220 | 115 | −64.92089 |  | 0.0012 |
| VASP | r2scan+rvv10 (spin) | 500 | Cr1 | 12.804 | 120 | −16.06865 |  | 0.0000 |
| VASP | r2scan+rvv10 (spin) | 500 | Cr2 | 12.804 | 70 | −32.92302 |  | 0.0000 |
| VASP | r2scan+rvv10 (spin) | 500 | Cr1 | 12.804 | 125 | −16.07335 |  | 0.0000 |
| VASP | r2scan+rvv10 (spin) | 600 | Cr2 | 12.816 | 44 | −32.94924 | −0.130 | 0.0000 |
| VASP | r2scan+rvv10 (spin) | 600 | Cr2 | 12.816 | 168 | −32.94985 | −0.245 | 0.0000 |
| VASP | r2scan+rvv10 (spin) | 500 | Cr1 | 12.816 | 120 | −16.06650 |  | 0.0000 |
| VASP | r2scan+rvv10 (spin) | 500 | Cr2 | 12.816 | 70 | −32.92279 |  | 0.0000 |
| VASP | r2scan+rvv10 (spin) | 500 | Cr1 | 12.816 | 125 | −16.07122 |  | 0.0000 |
| VASP | r2scan+rvv10 (spin) | 500 | Cr2 | 12.816 | 333 | −32.14681 |  | 0.0000 |
| VASP | r2scan+rvv10 (spin) | 500 | Cr1 | 12.816 | 145 | −16.07361 |  | 0.0000 |
| VASP | r2scan+rvv10 (spin) | 500 | Li3Ga2Cu3 | 12.675 | 8 | −67.48210 |  | 0.1496 |
| VASP | r2scan+rvv10 | 600 | Li3Ga2Cu3 | 12.611 | 16 | −67.44387 | 0.065 | 0.0253 |
| VASP | r2scan+rvv10 (spin) | 500 | Li3Ga2Cu3 | 12.611 | 35 | −67.53977 |  | 0.0551 |
| VASP | r2scan+rvv10 | 500 | Li3Ga2Cu3 | 12.611 | 35 | −67.53976 |  | 0.0546 |
| VASP | r2scan+rvv10 | 600 | Li3Ga2Cu3 | 12.611 | 58 | −67.49930 | −0.050 | 0.0311 |
| VASP | r2scan+rvv10 (spin) | 500 | Li6Ga4Cu2 | 13.591 | 9 | −92.96044 |  | 0.0271 |
| VASP | r2scan+rvv10 | 600 | Li6Ga4Cu2 | 13.577 | 12 | −92.99661 | −0.041 | 0.0231 |
| VASP | r2scan+rvv10 | 600 | Li6Ga4Cu2 | 13.577 | 48 | −93.07281 | −0.296 | 0.1263 |
